# A search for the full decomposition for F2-1: Al3Co2Cu9B2P2Cl36

Its self-consistent runs, the preliminary ones and those for corrections included. Energies and band edges depend on the cutoff and k-points, and different programs and functionals share no zero
| Program | Functional | Cutoff (eV) | Cell | Å³/atom | k-points | Energy (eV) | Pressure (GPa) | Largest force (eV/Å) |
| --- | --- | --- | --- | --- | --- | --- | --- | --- |
| VASP | r2scan+rvv10 (spin) | 500 | Al2Cl6 | 23.425 | 10 | −62.46462 |  | 0.0332 |
| VASP | r2scan+rvv10 | 600 | Al2Cl6 | 21.958 | 10 | −62.51105 | 0.024 | 0.0034 |
| VASP | r2scan+rvv10 | 600 | Al2Cl6 | 21.958 | 39 | −62.51158 | 0.113 | 0.0038 |
| VASP | r2scan+rvv10 (spin) | 500 | B2Cl6 | 28.130 | 6 | −58.25734 |  | 0.0091 |
| VASP | r2scan+rvv10 | 600 | B2Cl6 | 24.789 | 6 | −58.33755 | 0.000 | 0.0007 |
| VASP | r2scan+rvv10 | 600 | B2Cl6 | 24.740 | 6 | −58.33757 | 0.004 | 0.0013 |
| VASP | r2scan+rvv10 | 600 | B2Cl6 | 24.740 | 15 | −58.33772 | 0.084 | 0.0009 |
| VASP | r2scan+rvv10 (spin) | 500 | Co1Cl2 | 23.249 | 10 | −28.51594 |  | 0.0247 |
| VASP | r2scan+rvv10 (spin) | 600 | Co1Cl2 | 20.544 | 8 | −28.60235 | 0.003 | 0.0051 |
| VASP | r2scan+rvv10 (spin) | 600 | Co1Cl2 | 20.480 | 8 | −28.60209 | 0.221 | 0.0023 |
| VASP | r2scan+rvv10 | 500 | Co1Cl2 | 20.480 | 10 | −27.00947 |  | 0.7669 |
| VASP | r2scan+rvv10 (spin) | 500 | Co1Cl2 | 20.480 | 10 | −28.55982 |  | 0.0019 |
| VASP | r2scan+rvv10 (spin) | 500 | Co2Cl4 | 20.480 | 13 | −57.09522 |  | 0.0163 |
| VASP | r2scan+rvv10 (spin) | 500 | Co2Cl4 | 20.480 | 8 | −57.12413 |  | 0.0072 |
| VASP | r2scan+rvv10 (spin) | 500 | Co1Cl2 | 20.480 | 16 | −28.55935 |  | 0.0022 |
| VASP | r2scan+rvv10 (spin) | 500 | Co2Cl4 | 20.480 | 21 | −57.09780 |  | 0.0147 |
| VASP | r2scan+rvv10 (spin) | 500 | Co1Cl2 | 20.480 | 20 | −28.55966 |  | 0.0020 |
| VASP | r2scan+rvv10 (spin) | 600 | Co2Cl4 | 20.480 | 21 | −57.20838 | 0.011 | 0.0030 |
| VASP | r2scan+rvv10 (spin) | 500 | Co1Cl2 | 23.249 | 35 | −28.51585 |  | 0.0248 |
| VASP | r2scan+rvv10 (spin) | 500 | Co2Cl4 | 23.249 | 46 | −57.00877 |  | 0.0077 |
| VASP | r2scan+rvv10 (spin) | 500 | Cl4Cu3 | 20.841 | 8 | −59.62369 |  | 0.0148 |
| VASP | r2scan+rvv10 | 600 | Cl4Cu3 | 20.216 | 12 | −59.58396 | 0.021 | 0.0034 |
| VASP | r2scan+rvv10 (spin) | 500 | Cl4Cu3 | 20.216 | 18 | −59.60945 |  | 0.0203 |
| VASP | r2scan+rvv10 | 500 | Cl4Cu3 | 20.216 | 18 | −59.59877 |  | 0.0188 |
| VASP | r2scan+rvv10 (spin) | 500 | Cl4Cu3 | 20.216 | 18 | −59.60946 |  | 0.0211 |
| VASP | r2scan+rvv10 (spin) | 500 | Cl4Cu3 | 20.216 | 21 | −59.60945 |  | 0.0204 |
| VASP | r2scan+rvv10 (spin) | 600 | Cl4Cu3 | 20.216 | 48 | −59.61349 | 0.201 | 0.0224 |
| VASP | r2scan+rvv10 (spin) | 500 | Co4P12 | 14.173 | 4 | −170.31351 |  | 0.0620 |
| VASP | r2scan+rvv10 | 600 | Co4P12 | 14.105 | 7 | −170.51046 | 0.057 | 0.0059 |
| VASP | r2scan+rvv10 (spin) | 500 | Co4P12 | 14.105 | 11 | −170.32526 |  | 0.0433 |
| VASP | r2scan+rvv10 | 500 | Co4P12 | 14.105 | 11 | −170.32527 |  | 0.0442 |
| VASP | r2scan+rvv10 | 600 | Co4P12 | 14.105 | 18 | −170.50248 | 0.113 | 0.0496 |
| VASP | r2scan+rvv10 (spin) | 500 | B4P4Cl24 | 30.763 | 5 | −234.55466 |  | 0.1595 |
| VASP | r2scan+rvv10 | 600 | B4P4Cl24 | 24.791 | 3 | −235.38449 | −0.051 | 0.0066 |
| VASP | r2scan+rvv10 | 600 | B4P4Cl24 | 24.608 | 3 | −235.38506 | 0.011 | 0.0010 |
| VASP | r2scan+rvv10 | 600 | B4P4Cl24 | 24.608 | 10 | −235.38789 | 0.088 | 0.0018 |
| VASP | r2scan+rvv10 (spin) | 500 | Al2Cu6 | 12.001 | 16 | −78.20743 |  | 0.1082 |
| VASP | r2scan+rvv10 | 600 | Al2Cu6 | 11.880 | 26 | −78.28932 | 0.165 | 0.0149 |
| VASP | r2scan+rvv10 (spin) | 500 | Al2Cu6 | 11.880 | 54 | −78.28906 |  | 0.0187 |
| VASP | r2scan+rvv10 | 500 | Al2Cu6 | 11.880 | 54 | −78.28906 |  | 0.0177 |
| VASP | r2scan+rvv10 | 600 | Al2Cu6 | 11.880 | 96 | −78.22659 | 0.344 | 0.0298 |
| VASP | r2scan+rvv10 (spin) | 500 | Co4B4 | 7.559 | 20 | −87.21813 |  | 0.1852 |
| VASP | r2scan+rvv10 | 600 | Co4B4 | 7.503 | 30 | −87.39814 | 0.440 | 0.0043 |
| VASP | r2scan+rvv10 (spin) | 500 | Co4B4 | 7.503 | 81 | −87.23172 |  | 0.0263 |
| VASP | r2scan+rvv10 | 500 | Co4B4 | 7.503 | 81 | −87.23172 |  | 0.0264 |
| VASP | r2scan+rvv10 | 600 | Co4B4 | 7.503 | 140 | −87.39813 | 0.473 | 0.0063 |
| VASP | r2scan+rvv10 (spin) | 500 | B1P1 | 11.636 | 16 | −17.15791 |  | 0.0000 |
| VASP | r2scan+rvv10 | 600 | B1P1 | 11.636 | 10 | −17.12297 | 0.018 | 0.0000 |
| VASP | r2scan+rvv10 | 600 | B1P1 | 11.636 | 35 | −17.17616 | −0.339 | 0.0000 |
| VASP | r2scan+rvv10 (spin) | 500 | Co4P4 | 11.232 | 16 | −95.21732 |  | 0.1832 |
| VASP | r2scan+rvv10 (spin) | 600 | Co4P4 | 11.212 | 24 | −95.38631 | 0.120 | 0.0079 |
| VASP | r2scan+rvv10 | 500 | Co4P4 | 11.212 | 60 | −95.16258 |  | 0.3302 |
| VASP | r2scan+rvv10 (spin) | 500 | Co4P4 | 11.212 | 60 | −95.22918 |  | 0.0340 |
| VASP | r2scan+rvv10 (spin) | 500 | Co4P4 | 11.212 | 60 | −95.16258 |  | 0.3324 |
| VASP | r2scan+rvv10 (spin) | 500 | Co4P4 | 11.212 | 60 | −95.16496 |  | 0.3015 |
| VASP | r2scan+rvv10 (spin) | 500 | Co8P8 | 11.212 | 40 | −190.37807 |  | 0.1804 |
| VASP | r2scan+rvv10 (spin) | 500 | Co8P8 | 11.212 | 48 | −190.37185 |  | 0.1613 |
| VASP | r2scan+rvv10 (spin) | 500 | Co4P4 | 11.212 | 63 | −95.22836 |  | 0.0571 |
| VASP | r2scan+rvv10 (spin) | 600 | Co4P4 | 11.212 | 100 | −95.39745 | −0.013 | 0.0476 |
| VASP | r2scan+rvv10 (spin) | 500 | Al1Co1 | 11.205 | 19 | −21.62048 |  | 0.0000 |
| VASP | r2scan+rvv10 (spin) | 600 | Al1Co1 | 11.154 | 44 | −21.65245 | −0.348 | 0.0000 |
| VASP | r2scan+rvv10 (spin) | 600 | Al1Co1 | 11.154 | 44 | −21.65240 | −0.035 | 0.0000 |
| VASP | r2scan+rvv10 | 500 | Al1Co1 | 11.154 | 85 | −21.61865 |  | 0.0000 |
| VASP | r2scan+rvv10 (spin) | 500 | Al1Co1 | 11.154 | 85 | −21.61949 |  | 0.0000 |
| VASP | r2scan+rvv10 (spin) | 600 | Al1Co1 | 11.154 | 182 | −21.65355 | 0.061 | 0.0000 |
| VASP | r2scan+rvv10 (spin) | 500 | Al6Cu20 | 12.003 | 6 | −256.21153 |  | 0.1101 |
| VASP | r2scan+rvv10 | 600 | Al6Cu20 | 11.852 | 9 | −255.78548 | 0.132 | 0.0020 |
| VASP | r2scan+rvv10 (spin) | 500 | Al6Cu20 | 11.852 | 20 | −256.02173 |  | 0.0247 |
| VASP | r2scan+rvv10 | 500 | Al6Cu20 | 11.852 | 20 | −256.02170 |  | 0.0227 |
| VASP | r2scan+rvv10 | 600 | Al6Cu20 | 11.852 | 30 | −255.81752 | −0.037 | 0.0293 |
| VASP | r2scan+rvv10 (spin) | 500 | Al1P1 | 20.524 | 10 | −16.97331 |  | 0.0000 |
| VASP | r2scan+rvv10 | 600 | Al1P1 | 20.480 | 8 | −16.91002 | 0.009 | 0.0000 |
| VASP | r2scan+rvv10 | 600 | Al1P1 | 20.480 | 29 | −16.99750 | −0.356 | 0.0000 |
| VASP | r2scan+rvv10 (spin) | 500 | B12P2 | 8.720 | 10 | −110.12714 |  | 0.1882 |
| VASP | r2scan+rvv10 | 600 | B12P2 | 8.690 | 6 | −110.14882 | 0.033 | 0.0105 |
| VASP | r2scan+rvv10 | 600 | B12P2 | 8.690 | 26 | −110.13934 | 0.066 | 0.0184 |
| VASP | r2scan+rvv10 (spin) | 500 | Cu1Co6P4 | 10.858 | 12 | −134.03636 |  | 0.1357 |
| VASP | r2scan+rvv10 (spin) | 600 | Cu1Co6P4 | 10.771 | 16 | −134.30449 | 0.054 | 0.0070 |
| VASP | r2scan+rvv10 | 500 | Cu1Co6P4 | 10.771 | 30 | −133.99057 |  | 0.1183 |
| VASP | r2scan+rvv10 (spin) | 500 | Cu1Co6P4 | 10.771 | 30 | −134.06048 |  | 0.0227 |
| VASP | r2scan+rvv10 (spin) | 500 | Cu1Co6P4 | 10.771 | 54 | −134.06035 |  | 0.0248 |
| VASP | r2scan+rvv10 (spin) | 500 | Cu2Co12P8 | 10.771 | 15 | −268.09540 |  | 0.0183 |
| VASP | r2scan+rvv10 (spin) | 600 | Cu1Co6P4 | 10.771 | 49 | −134.30462 | −0.023 | 0.0206 |
| VASP | r2scan+rvv10 (spin) | 500 | Al2Cu8 | 11.971 | 16 | −99.21373 |  | 0.0684 |
| VASP | r2scan+rvv10 | 600 | Al2Cu8 | 11.765 | 26 | −99.33439 | −0.032 | 0.0094 |
| VASP | r2scan+rvv10 (spin) | 500 | Al2Cu8 | 11.765 | 66 | −99.37561 |  | 0.0556 |
| VASP | r2scan+rvv10 | 500 | Al2Cu8 | 11.765 | 66 | −99.37563 |  | 0.0576 |
| VASP | r2scan+rvv10 | 600 | Al2Cu8 | 11.765 | 123 | −99.31643 | 0.115 | 0.0398 |
| VASP | r2scan+rvv10 (spin) | 500 | P1Co2 | 11.054 | 10 | −37.98998 |  | 0.0000 |
| VASP | r2scan+rvv10 (spin) | 600 | P1Co2 | 11.000 | 16 | −38.10002 | 0.065 | 0.0000 |
| VASP | r2scan+rvv10 (spin) | 600 | P1Co2 | 10.999 | 16 | −38.10010 | 0.311 | 0.0000 |
| VASP | r2scan+rvv10 (spin) | 500 | P1Co2 | 11.000 | 35 | −38.03918 |  | 0.0000 |
| VASP | r2scan+rvv10 | 500 | P1Co2 | 11.000 | 35 | −38.03918 |  | 0.0000 |
| VASP | r2scan+rvv10 | 600 | P1Co2 | 11.000 | 120 | −38.10695 | 0.024 | 0.0000 |
| VASP | r2scan+rvv10 (spin) | 500 | Al1Cu5 | 11.934 | 12 | −60.15179 |  | 0.0014 |
| VASP | r2scan+rvv10 | 600 | Al1Cu5 | 11.683 | 15 | −60.16119 | 0.331 | 0.0110 |
| VASP | r2scan+rvv10 (spin) | 500 | Al1Cu5 | 11.683 | 40 | −60.26008 |  | 0.0802 |
| VASP | r2scan+rvv10 | 500 | Al1Cu5 | 11.683 | 40 | −60.26008 |  | 0.0823 |
| VASP | r2scan+rvv10 | 600 | Al1Cu5 | 11.683 | 72 | −60.21203 | 0.109 | 0.0701 |
